# More states and competing phases in DFT: MgAlAt5

DFT here is VASP in r²SCAN+rVV10.

S7, as DFT relaxed it:
P1; a 11.056, b 11.089, c 12.506, α 104.7, β 102.6, γ 116.2
Mg 0.683 0.499 0.941
Mg 0.319 0.004 0.561
Mg 0.545 0.740 0.063
Mg 0.455 0.758 0.438
Al 0.986 0.030 0.449
Al 0.013 0.470 0.051
Al 0.584 0.535 0.550
Al 0.414 0.963 0.948
At 0.432 0.431 0.004
At 0.569 0.068 0.496
At 0.462 0.386 0.676
At 0.200 0.985 0.980
At 0.151 0.994 0.332
At 0.907 0.489 0.846
At 0.370 0.439 0.343
At 0.336 0.685 0.833
At 0.997 0.275 0.479
At 0.287 0.709 0.173
At 0.665 0.814 0.666
At 0.627 0.058 0.156
At 0.713 0.789 0.328
At 0.001 0.224 0.016
At 0.799 0.515 0.517
At 0.540 0.114 0.825
At 0.094 0.015 0.655
At 0.851 0.507 0.171
At 0.795 0.804 0.000
At 0.206 0.698 0.502
Mg has 5 or 6 At at 2.86–3.35 Å; Al has 4 At at 2.59–2.72 Å.

The relaxation of S7 on the coarser k-mesh, printed by the script:
step    energy/eV  volume/Å³  force/(eV/Å)  pressure/GPa  cycles
   1  -1245.67556   1257.906        0.1541        -0.476      11
   2   -1245.5815   1232.877        0.5477         0.084      10
   3  -1245.41361   1222.182        1.5368         0.558      13
   4  -1245.54944   1232.584        0.8404         0.262      10
   5  -1245.41326   1219.434        1.1813         0.352      12
   6  -1245.62929    1229.27        0.8299         0.244      12
   7   -1245.6504   1223.352        0.6166         0.274      12
   8  -1245.67156   1226.089        0.4965         0.261      10
   9  -1245.72182   1231.346        0.4227         0.114      10
  10  -1245.69906   1224.761        0.5036         0.263      10
  11  -1245.74748   1235.784         0.225        -0.068      11
  12  -1245.75514   1234.762         0.317         0.037      11
  13  -1245.76843   1231.853        0.1072          0.04      11
  14  -1245.77229   1232.705        0.0933          0.06      10
  15  -1245.77502   1233.683        0.0714         0.002      11
  16   -1245.7788   1233.495        0.0657        -0.015      11
  17  -1245.78278   1231.509        0.0453        -0.001      11
  18  -1245.78416   1230.823        0.0276          0.03      10

VASP's OSZICAR for S7, on the final 3×3×2 k-mesh:
       N       E                     dE             d eps       ncg     rms          rms(c)
DAV:   1    -0.124600589640E+04   -0.12460E+04   -0.58299E+00  6048   0.123E+01    0.270E+00
DAV:   2    -0.124597270603E+04    0.33190E-01   -0.55976E-01  7952   0.467E+00    0.209E+00
DAV:   3    -0.124597429002E+04   -0.15840E-02   -0.18630E-01  7728   0.148E+00    0.121E+00
DAV:   4    -0.124597321794E+04    0.10721E-02   -0.23731E-02  7208   0.104E+00    0.618E-01
DAV:   5    -0.124597342147E+04   -0.20353E-03   -0.46951E-03  7448   0.432E-01    0.130E-01
DAV:   6    -0.124597339697E+04    0.24497E-04   -0.84922E-04  6728   0.242E-01    0.115E-01
DAV:   7    -0.124597343913E+04   -0.42162E-04   -0.14753E-04  6104   0.699E-02    0.530E-02
DAV:   8    -0.124597341530E+04    0.23831E-04   -0.12775E-05  3184   0.577E-02    0.466E-02
DAV:   9    -0.124597342773E+04   -0.12425E-04   -0.22271E-05  3288   0.295E-02    0.151E-02
DAV:  10    -0.124597342350E+04    0.42272E-05   -0.63601E-06  2760   0.300E-02
   1 F= -.12459734E+04 E0= -.12459734E+04  d E =-.121545E-35

S11, as DFT relaxed it:
P1; a 10.832, b 13.574, c 17.315, α 90.1, β 90.0, γ 108.1
Mg 0.820 0.454 0.357
Mg 0.822 0.954 0.133
Mg 0.193 0.555 0.384
Mg 0.195 0.056 0.106
Mg 0.823 0.458 0.857
Mg 0.824 0.959 0.633
Mg 0.194 0.553 0.885
Mg 0.193 0.053 0.605
Al 0.661 0.719 0.256
Al 0.662 0.220 0.233
Al 0.352 0.291 0.482
Al 0.354 0.791 0.007
Al 0.662 0.625 0.745
Al 0.661 0.125 0.744
Al 0.357 0.292 0.982
Al 0.357 0.793 0.506
At 0.979 0.502 0.494
At 0.979 0.000 0.996
At 0.035 0.509 0.247
At 0.036 0.009 0.243
At 0.420 0.593 0.251
At 0.421 0.092 0.238
At 0.802 0.686 0.371
At 0.805 0.186 0.119
At 0.630 0.907 0.260
At 0.629 0.407 0.229
At 0.782 0.218 0.367
At 0.784 0.718 0.123
At 0.593 0.418 0.491
At 0.595 0.918 0.999
At 0.213 0.325 0.365
At 0.214 0.824 0.124
At 0.384 0.104 0.477
At 0.385 0.604 0.012
At 0.229 0.791 0.375
At 0.230 0.292 0.114
At 0.980 0.493 0.995
At 0.979 0.992 0.495
At 0.037 0.510 0.747
At 0.037 0.011 0.743
At 0.421 0.631 0.751
At 0.421 0.133 0.738
At 0.805 0.690 0.870
At 0.806 0.190 0.620
At 0.629 0.923 0.757
At 0.631 0.423 0.731
At 0.784 0.221 0.870
At 0.784 0.722 0.620
At 0.598 0.418 0.991
At 0.597 0.920 0.498
At 0.223 0.331 0.864
At 0.223 0.831 0.625
At 0.384 0.103 0.977
At 0.384 0.604 0.512
At 0.221 0.792 0.878
At 0.220 0.292 0.611
Mg has 6 At at 2.87–3.31 Å; Al has 4 At at 2.64–2.67 Å.

The relaxation of S11 on the coarser k-mesh, printed by the script:
step    energy/eV  volume/Å³  force/(eV/Å)  pressure/GPa  cycles
   1  -2491.58722   2506.903        0.1619        -0.599      11
   2    -2491.391   2457.077        0.7285        -0.122      10
   3  -2491.33515   2455.674        0.9544        -0.064      11
   4  -2491.51082   2452.198        0.4993        -0.101      11
   5  -2491.62208   2450.303        0.4848          0.02      11
   6  -2491.59727   2426.847        0.4767         0.065      10
   7  -2491.52138   2448.963        0.5434        -0.126      11
   8  -2491.41803   2447.019        1.1323         -0.17      13
   9  -2491.57941   2457.118        0.4484        -0.163      11
  10  -2491.65051   2434.145        0.3482         -0.08      12
  11  -2491.65944   2442.106        0.4462        -0.129      11
  12  -2491.62481   2442.121        0.4137        -0.143      10
  13  -2491.57557   2438.271        0.5808          0.07      11
  14  -2491.62161    2435.38        0.5847        -0.122      11
  15  -2491.61004    2432.76        0.5803        -0.005      11
  16  -2491.73868   2430.733        0.3592        -0.034      10
  17  -2491.75722    2432.67        0.2496        -0.073      11
  18  -2491.76536   2432.538        0.2696         -0.03      12
  19  -2491.76868   2431.201        0.2237        -0.074      10
  20  -2491.78149   2429.658        0.1206        -0.029      12
  21  -2491.78069   2429.571        0.1415         -0.05      12
  22  -2491.78883   2428.628        0.0913        -0.042      12
  23  -2491.79203   2427.729        0.0832        -0.035      12
  24  -2491.79527   2426.607        0.0631         0.047      10
  25  -2491.79505   2434.244        0.1061        -0.082      11
  26  -2491.80096   2430.039        0.0424        -0.064      13
  27  -2491.80353   2421.485        0.0675         0.027       9
  28  -2491.80611   2421.125        0.0705         0.005      13
  29  -2491.80769   2421.197        0.0444          0.01      12
  30  -2491.80771   2421.289        0.0442         0.008      13
  31   -2491.8086   2420.442        0.0288         0.019      13

VASP's OSZICAR for S11, on the final 3×2×2 k-mesh:
       N       E                     dE             d eps       ncg     rms          rms(c)
DAV:   1    -0.249209126074E+04   -0.24921E+04   -0.12114E+01  9355   0.132E+01    0.400E+00
DAV:   2    -0.249195504295E+04    0.13622E+00   -0.12726E+00 12768   0.468E+00    0.294E+00
DAV:   3    -0.249195285286E+04    0.21901E-02   -0.57890E-01 11371   0.200E+00    0.101E+00
DAV:   4    -0.249194558172E+04    0.72711E-02   -0.11188E-01 11376   0.158E+00    0.101E+00
DAV:   5    -0.249194787000E+04   -0.22883E-02   -0.17913E-02 11547   0.571E-01    0.595E-01
DAV:   6    -0.249194765268E+04    0.21731E-03   -0.54518E-03 10776   0.331E-01    0.350E-01
DAV:   7    -0.249194764845E+04    0.42347E-05   -0.19918E-03 11475   0.225E-01    0.358E-01
DAV:   8    -0.249194737458E+04    0.27387E-03   -0.58086E-04 10872   0.156E-01    0.213E-01
DAV:   9    -0.249194738175E+04   -0.71701E-05   -0.65715E-05  6344   0.399E-02
   1 F= -.24919474E+04 E0= -.24919474E+04  d E =-.507370E-17

S12, as DFT relaxed it:
P1; a 4.288, b 7.488, c 18.015, α 93.9, β 96.8, γ 90.1
Mg 0.004 0.004 0.010
Mg 0.505 0.505 0.011
Al 0.826 0.243 0.650
Al 0.188 0.758 0.372
At 0.858 0.945 0.715
At 0.357 0.450 0.710
At 0.258 0.750 0.514
At 0.956 0.654 0.912
At 0.657 0.552 0.311
At 0.552 0.853 0.107
At 0.148 0.057 0.307
At 0.054 0.355 0.109
At 0.457 0.157 0.915
At 0.755 0.249 0.507
Mg has 6 At at 3.02–3.06 Å; Al has 4 At at 2.55–2.81 Å.

The relaxation of S12 on the coarser k-mesh, printed by the script:
step   energy/eV  volume/Å³  force/(eV/Å)  pressure/GPa  cycles
   1  -622.80446    618.074        0.3455         -0.53      11
   2  -622.81299    605.783        0.3788         0.008      11
   3  -622.76064    593.516        0.5695         0.447      10
   4  -622.81351    600.907        0.5404         0.016      12
   5  -622.81652    603.195        0.3806        -0.185      11
   6  -622.84072     599.29         0.506        -0.005      11
   7  -622.86163    597.954        0.2774         0.041      10
   8  -622.86575    598.355        0.1543        -0.039      10
   9  -622.86895    596.995        0.0613         -0.02      11
  10   -622.8706    595.944        0.0545         0.014      11
  11  -622.87241    594.575        0.0688         0.024      11
  12   -622.8749    592.493        0.0697         0.023      11
  13  -622.87721    588.894        0.0757         0.041      12
  14  -622.87806    587.703        0.0617         0.036      11
  15  -622.87946    588.943        0.0528         0.037      10
  16  -622.88055    591.721        0.0627        -0.046      11
  17  -622.88132    589.989        0.0516         0.017      11
  18  -622.88184    588.733        0.0512         0.056      10
  19   -622.8802    583.977         0.081         0.151      11
  20  -622.88263    587.287        0.0571         0.068      11
  21  -622.88293    587.049        0.0601         0.054      11
  22  -622.88336    587.554         0.055         0.028      13
  23  -622.88403    588.179        0.0483         0.023      10
  24  -622.88412     590.04        0.0488        -0.079      10
  25  -622.88466    589.105        0.0429         0.014      10
  26  -622.88582    587.891        0.0371        -0.009      11
  27  -622.88685    586.596        0.0277         0.014      11
  28  -622.88752    582.526        0.0354         0.108      10
  29  -622.88835    584.753        0.0206         0.035      11
  30  -622.88829    581.766        0.0453         0.087      10
  31  -622.88897    583.423        0.0317         0.055      11
  32  -622.88957    581.833        0.0471         0.051      11
  33  -622.89386    581.833        0.0483         0.039      11
  34  -622.81994     593.54        0.6024        -0.788      11
  35  -622.89382    583.273        0.1195        -0.002      11
  36  -622.89367      583.3        0.0807         -0.04      11
  37  -622.89201    583.739          0.13        -0.055      10
  38  -622.89042    584.044        0.1373        -0.074      11
  39  -622.89622    582.796        0.0832         0.007      10
  40  -622.89714    583.052        0.0476         0.035      10
  41  -622.89769    583.221        0.0386         0.037      10
  42  -622.89863    584.294         0.052        -0.061      11
  43  -622.89964    584.122        0.0309        -0.024      11
  44  -622.90096    583.977        0.0558          0.02      10
  45   -622.9018    583.601         0.045         0.129       9
  46  -622.90219    584.268        0.0459        -0.052       9
  47  -622.90327    583.917         0.033        -0.036      11
  48  -622.90555    582.495        0.0607          0.02      10
  49  -622.90816    581.143        0.0972         0.015      10
  50  -622.91222    577.912        0.1671         0.015      10
  51  -622.91571    577.118        0.1623         0.043      11
  52  -622.92052    575.264        0.1697         0.052      11
  53  -622.92295    575.901        0.1496         0.024      10
  54  -622.92689    574.469        0.1629          0.01      11
  55  -622.92992    574.101        0.1527         0.004      11
  56  -622.93283    574.051        0.1339        -0.004      11
  57   -622.9354    573.816        0.1157         0.007      10
  58  -622.93795    573.796        0.0898         0.022      11
  59  -622.94047    573.388        0.0675         0.036      11
  60  -622.94253    574.057        0.0624         0.026      12
  61  -622.94483    573.943        0.0506        -0.006      11
  62  -622.94643     573.79        0.0421         0.009      10
  63  -622.94781    573.712        0.0593        -0.003      10
  64   -622.9488    573.596        0.0657         0.021      10
  65  -622.95002     573.76        0.0686        -0.054      12
  66   -622.9508    573.088        0.0788        -0.027      11
  67  -622.95148    572.692        0.0756         0.065      10
  68  -622.95201    572.931        0.0454         0.028      10
  69  -622.95253    572.971        0.0251         0.046      10
  70   -622.9529    573.326        0.0226        -0.042      11
  71  -622.95309    573.125        0.0209         0.035      10
  72  -622.95331    573.105        0.0242         0.014      10
  73  -622.95344    573.072        0.0261        -0.041      12

VASP's OSZICAR for S12, on the final 6×3×2 k-mesh:
       N       E                     dE             d eps       ncg     rms          rms(c)
DAV:   1    -0.623009294390E+03   -0.62301E+03   -0.25578E+00  6810   0.713E+00    0.174E+00
DAV:   2    -0.623000473479E+03    0.88209E-02   -0.28692E-01  8070   0.408E+00    0.143E+00
DAV:   3    -0.623002660997E+03   -0.21875E-02   -0.64180E-02  8160   0.133E+00    0.801E-01
DAV:   4    -0.623002676020E+03   -0.15023E-04   -0.10015E-02  8250   0.708E-01    0.213E-01
DAV:   5    -0.623002789915E+03   -0.11389E-03   -0.13660E-03  8055   0.310E-01    0.812E-02
DAV:   6    -0.623002774231E+03    0.15684E-04   -0.31553E-04  8070   0.147E-01    0.669E-02
DAV:   7    -0.623002778480E+03   -0.42487E-05   -0.39040E-05  7350   0.484E-02    0.279E-02
DAV:   8    -0.623002772944E+03    0.55355E-05   -0.93203E-06  5115   0.495E-02    0.345E-02
DAV:   9    -0.623002774695E+03   -0.17510E-05   -0.24228E-06  3300   0.158E-02
   1 F= -.62300277E+03 E0= -.62300277E+03  d E =-.158125E-28

S14, as DFT relaxed it:
P1; a 8.474, b 11.221, c 13.630, α 110.6, β 90.0, γ 90.3
Mg 0.205 0.830 0.459
Mg 0.792 0.826 0.959
Mg 0.293 0.185 0.551
Mg 0.704 0.181 0.048
Al 0.033 0.667 0.718
Al 0.967 0.667 0.217
Al 0.467 0.342 0.290
Al 0.535 0.344 0.790
At 0.501 0.965 0.503
At 0.497 0.961 0.002
At 0.997 0.049 0.507
At 0.000 0.047 0.004
At 0.051 0.437 0.578
At 0.951 0.436 0.078
At 0.242 0.829 0.688
At 0.761 0.830 0.189
At 0.068 0.652 0.908
At 0.932 0.653 0.408
At 0.256 0.765 0.222
At 0.745 0.763 0.721
At 0.453 0.574 0.428
At 0.551 0.575 0.932
At 0.259 0.181 0.320
At 0.740 0.181 0.818
At 0.429 0.354 0.099
At 0.570 0.361 0.600
At 0.246 0.248 0.787
At 0.755 0.246 0.286
Mg has 5 or 6 At at 2.88–3.44 Å; Al has 4 At at 2.63–2.67 Å.

The relaxation of S14 on the coarser k-mesh, printed by the script:
step    energy/eV  volume/Å³  force/(eV/Å)  pressure/GPa  cycles
   1  -1245.83856   1269.838        0.1625        -0.595      12
   2  -1245.77579    1244.59        0.5702        -0.062      10
   3  -1245.75969   1235.075        0.6921         0.194      10
   4  -1245.69409   1233.583        0.8216         0.074      12
   5  -1245.84434   1224.273        0.5088          0.21      12
   6  -1245.66827   1212.442         0.873         0.503      10
   7  -1245.85526   1240.784        0.3405        -0.189      12
   8  -1245.87243   1239.569        0.2737        -0.177      10
   9  -1245.90853   1225.292        0.2129           0.1      10
  10  -1245.91971   1227.362        0.1427         0.009      11
  11  -1245.92392     1230.6        0.1008         -0.07      11
  12  -1245.92958   1226.978        0.0701        -0.025      11
  13  -1245.93127   1223.118        0.0838         0.015      11
  14  -1245.93424   1217.089        0.0874         0.067      11
  15  -1245.93816   1212.994        0.0671          0.05      11
  16   -1245.9395   1212.651        0.0643        -0.001      11
  17  -1245.94154   1212.127        0.0631         0.024      13
  18  -1245.94369   1212.962        0.0473         0.028      10
  19  -1245.94518   1213.275        0.0394         0.019      10

VASP's OSZICAR for S14, on the final 3×2×2 k-mesh:
       N       E                     dE             d eps       ncg     rms          rms(c)
DAV:   1    -0.124601817953E+04   -0.12460E+04   -0.56886E+00  4888   0.120E+01    0.272E+00
DAV:   2    -0.124598601128E+04    0.32168E-01   -0.56411E-01  6464   0.471E+00    0.210E+00
DAV:   3    -0.124598836747E+04   -0.23562E-02   -0.18840E-01  6088   0.140E+00    0.108E+00
DAV:   4    -0.124598685135E+04    0.15161E-02   -0.25931E-02  5880   0.109E+00    0.605E-01
DAV:   5    -0.124598733582E+04   -0.48447E-03   -0.47552E-03  5984   0.459E-01    0.209E-01
DAV:   6    -0.124598713958E+04    0.19625E-03   -0.14069E-03  5608   0.304E-01    0.244E-01
DAV:   7    -0.124598718209E+04   -0.42509E-04   -0.14724E-04  4472   0.734E-02    0.137E-01
DAV:   8    -0.124598717616E+04    0.59222E-05   -0.12970E-05  2432   0.513E-02
   1 F= -.12459872E+04 E0= -.12459872E+04  d E =-.465993E-23

S18, as DFT relaxed it:
P1; a 7.402, b 8.728, c 18.067, α 97.0, β 93.8, γ 90.1
Mg 0.428 0.750 0.999
Mg 0.424 0.252 0.000
Mg 0.926 0.501 0.001
Mg 0.926 0.001 0.000
Al 0.671 0.584 0.363
Al 0.192 0.420 0.636
Al 0.172 0.855 0.363
Al 0.691 0.153 0.636
At 0.684 0.641 0.505
At 0.803 0.332 0.297
At 0.744 0.727 0.902
At 0.244 0.476 0.904
At 0.058 0.673 0.701
At 0.609 0.025 0.097
At 0.182 0.366 0.494
At 0.819 0.828 0.300
At 0.557 0.932 0.701
At 0.109 0.775 0.096
At 0.186 0.871 0.505
At 0.319 0.582 0.300
At 0.243 0.977 0.903
At 0.744 0.228 0.904
At 0.544 0.426 0.700
At 0.109 0.275 0.098
At 0.683 0.137 0.494
At 0.306 0.076 0.298
At 0.044 0.178 0.700
At 0.608 0.527 0.097
Mg has 6 At at 3.01–3.07 Å; Al has 4 At at 2.55–2.79 Å.

The relaxation of S18 on the coarser k-mesh, printed by the script:
step    energy/eV  volume/Å³  force/(eV/Å)  pressure/GPa  cycles
   1  -1245.70056   1252.302         0.233         -0.55      12
   2  -1245.65301   1227.409        0.4521          0.15      10
   3  -1245.60172   1211.739        0.6497          0.42      14
   4  -1245.64206    1217.79        0.4767          0.07      13
   5  -1245.57902   1217.728        1.0911           0.4      13
   6  -1245.68632   1211.273        0.4027          0.24      12
   7  -1245.65225   1216.024        0.4474         0.315      12
   8  -1245.72183   1211.133        0.3987           0.2      12
   9  -1245.71602   1206.537        0.3392         0.342      12
  10  -1245.73875   1227.972        0.2357        -0.063      10
  11  -1245.77543   1226.358        0.1831         -0.14      10
  12  -1245.79547   1215.457        0.1302         0.084      11
  13  -1245.79921   1217.114        0.0942         0.041      11
  14  -1245.80344   1217.397         0.105         0.006      11
  15  -1245.81036   1213.627        0.0921        -0.056      10
  16  -1245.81549   1205.825        0.0948        -0.006      11
  17  -1245.81828   1199.568        0.1099         0.073       9
  18  -1245.82277   1198.939        0.1038         0.051      11
  19  -1245.83281   1190.241        0.1221         0.124      10
  20  -1245.84074   1188.096        0.1242         0.096      11
  21  -1245.85829   1181.661        0.2153         0.064      10
  22  -1245.87432   1172.383         0.294         0.052      11
  23  -1245.89072   1162.637        0.3526          0.08      10
  24  -1245.91156   1154.742        0.3679         0.079      10
  25  -1245.94898   1149.853        0.3868         0.082      10
  26  -1245.99479   1152.307        0.3265          0.08      10
  27  -1245.99481   1152.307        0.3275         0.071      11
  28  -1245.85083    1175.47        0.6479        -0.519      11
  29  -1245.98654   1157.713        0.5093        -0.035      10
  30  -1245.97109   1150.047        0.4393         0.147      11
  31  -1245.93904   1152.064        0.8865         0.199      10
  32  -1245.99636   1165.191         0.456         -0.19      12
  33  -1246.02847   1156.907        0.5369         0.044      10
  34  -1246.06071   1152.562        0.2201         0.145      11
  35  -1246.06758   1159.246        0.1928        -0.072      11
  36     -1246.08   1157.377        0.1292         0.028      11
  37  -1246.08024   1158.384        0.2094         0.024      12
  38  -1246.08747   1156.251        0.1794         0.088      11
  39  -1246.09539   1160.561        0.1742         0.001      11
  40  -1246.10299   1160.855        0.1292         0.038      10
  41  -1246.10681   1163.284        0.0908        -0.039      12
  42  -1246.11147   1163.975        0.0815        -0.035      12
  43  -1246.11471   1162.876        0.0783         0.001      11
  44  -1246.11997   1161.747        0.0944         0.023      11
  45  -1246.12576   1161.086        0.0871        -0.001      11
  46  -1246.13119   1160.704        0.0829        -0.039      12
  47  -1246.13459   1158.682        0.0764        -0.034      12
  48  -1246.13866   1153.775        0.0567         0.017      10
  49   -1246.1412   1154.929        0.0536        -0.014      11
  50  -1246.14311   1154.233        0.0535          0.05      10
  51  -1246.14408   1156.118        0.0533        -0.038      11
  52  -1246.14484   1155.492        0.0445         0.042      10
  53  -1246.14549   1155.967        0.0356        -0.015      10

VASP's OSZICAR for S18, on the final 3×3×2 k-mesh:
       N       E                     dE             d eps       ncg     rms          rms(c)
DAV:   1    -0.124629136582E+04   -0.12463E+04   -0.54992E+00  6015   0.107E+01    0.258E+00
DAV:   2    -0.124627447325E+04    0.16893E-01   -0.57307E-01  8115   0.432E+00    0.210E+00
DAV:   3    -0.124627932606E+04   -0.48528E-02   -0.15882E-01  7950   0.139E+00    0.104E+00
DAV:   4    -0.124627726070E+04    0.20654E-02   -0.23370E-02  7665   0.943E-01    0.450E-01
DAV:   5    -0.124627767582E+04   -0.41512E-03   -0.42330E-03  7635   0.399E-01    0.136E-01
DAV:   6    -0.124627763711E+04    0.38711E-04   -0.84601E-04  7590   0.206E-01    0.100E-01
DAV:   7    -0.124627765813E+04   -0.21021E-04   -0.13046E-04  6645   0.781E-02    0.631E-02
DAV:   8    -0.124627764133E+04    0.16795E-04   -0.23740E-05  4215   0.618E-02    0.634E-02
DAV:   9    -0.124627764694E+04   -0.56142E-05   -0.95613E-06  3150   0.247E-02
   1 F= -.12462776E+04 E0= -.12462776E+04  d E =-.391801E-27

S99, as DFT relaxed it:
P1; a 7.865, b 8.279, c 10.474, α 104.1, β 111.8, γ 90.4
Mg 0.499 0.987 0.322
Mg 0.502 0.012 0.678
Al 0.248 0.708 0.838
Al 0.751 0.292 0.162
At 0.584 0.750 0.490
At 0.995 0.551 0.307
At 0.416 0.250 0.510
At 0.004 0.449 0.694
At 0.821 0.184 0.922
At 0.179 0.817 0.079
At 0.157 0.956 0.702
At 0.406 0.330 0.113
At 0.843 0.044 0.297
At 0.593 0.670 0.887
Mg has 4 At at 2.82–2.88 Å; Al has 4 At at 2.60–2.72 Å.

The relaxation of S99 on the coarser k-mesh, printed by the script:
step   energy/eV  volume/Å³  force/(eV/Å)  pressure/GPa  cycles
   1  -622.85334    630.923        0.1637        -0.525      10
   2  -622.80888    618.355        0.7808        -0.114      11
   3  -622.72118    609.769         0.935         0.462      11
   4   -622.7598    606.254        0.9501         0.638      11
   5  -622.86026    613.437        0.3263         0.082      10
   6  -622.87937    614.222        0.1921         0.058      10
   7  -622.87968    618.623         0.164        -0.121      13
   8  -622.88159    616.817        0.2103        -0.066      11
   9  -622.87983    616.262        0.2802        -0.118      10
  10  -622.88702    614.351        0.0907        -0.011      11
  11  -622.88614    613.126        0.1446        -0.014      11
  12  -622.88962    613.678        0.0552        -0.024      10
  13  -622.88849    612.523        0.1148         0.005      10
  14    -622.891    612.263        0.0513        -0.007      12
  15   -622.8921    610.625         0.064         0.024      11
  16  -622.89277    608.125        0.0796         0.054      11
  17   -622.8938    608.761        0.0447         0.052      12
  18  -622.89493    609.088         0.032         0.027      10
  19  -622.89604    609.014        0.0305         0.032      11
  20  -622.89751    608.735        0.0474         0.042      10
  21  -622.89842    608.836        0.0334          0.05      10
  22  -622.89832    609.554        0.1149         0.008      10
  23  -622.90052    608.727         0.036         0.035      10
  24  -622.89801    607.185        0.0947         0.066      10
  25  -622.90155    608.339        0.0433         0.041      10
  26  -622.90158     607.72        0.0387         0.057      10
  27  -622.90241    608.067        0.0309         0.052      11
  28  -622.90328    608.493        0.0197         0.061      12
  29   -622.9044    609.657        0.0321         0.029      11
  30   -622.9048    609.574          0.03         0.053      11
  31   -622.9055    610.274        0.0239         0.044      11
  32   -622.9058    610.534         0.013         0.056      10

VASP's OSZICAR for S99, on the final 3×3×3 k-mesh:
       N       E                     dE             d eps       ncg     rms          rms(c)
DAV:   1    -0.622921331201E+03   -0.62292E+03   -0.26696E+00  4472   0.812E+00    0.173E+00
DAV:   2    -0.622915251604E+03    0.60796E-02   -0.28025E-01  5752   0.448E+00    0.148E+00
DAV:   3    -0.622916129910E+03   -0.87831E-03   -0.56792E-02  5568   0.187E+00    0.981E-01
DAV:   4    -0.622916987259E+03   -0.85735E-03   -0.83561E-03  5432   0.758E-01    0.236E-01
DAV:   5    -0.622917089957E+03   -0.10270E-03   -0.13178E-03  5424   0.333E-01    0.542E-02
DAV:   6    -0.622917086036E+03    0.39203E-05   -0.28940E-04  5160   0.174E-01    0.811E-02
DAV:   7    -0.622917102274E+03   -0.16238E-04   -0.53545E-05  4448   0.560E-02    0.121E-02
DAV:   8    -0.622917094985E+03    0.72898E-05   -0.58825E-06  2656   0.464E-02    0.291E-02
DAV:   9    -0.622917099296E+03   -0.43118E-05   -0.50513E-06  2336   0.257E-02    0.134E-02
DAV:  10    -0.622917097091E+03    0.22056E-05   -0.23775E-06  2064   0.274E-02
   1 F= -.62291710E+03 E0= -.62291710E+03  d E =-.764103E-11
